# A comparison of methods: Zr5Se4Xe12N24Cl12 (part 2 of 2)

The nominal charges in Zr5Se4Xe12N24Cl12 are Zr +4, Se +4, Xe +4, N -3 and Cl -1.

VASP's OUTCAR for polymorph S8, relaxed in r2SCAN+rVV10
  FREE ENERGIE OF THE ION-ELECTRON SYSTEM (eV)
  ---------------------------------------------------
  free  energy   TOTEN  =      -784.66605527 eV
  energy  without entropy=     -784.66605527  energy(sigma->0) =     -784.66605527
  in kB      -1.35164    -1.48082    -1.36773    -0.05389    -0.01219     0.03356
  external pressure =       -1.40 kB  Pullay stress =        0.00 kB
 VOLUME and BASIS-vectors are now :
 -----------------------------------------------------------------------------
  energy-cutoff  :      600.00
  volume of cell :     1801.76
      direct lattice vectors                 reciprocal lattice vectors
    10.510679580  0.000830110  0.000551879     0.095143129 -0.007258877 -0.023397185
     0.994439410 13.114252771 -0.024818113    -0.000005116  0.076220735 -0.017209290
     3.438250641  2.950323764 13.066096932    -0.000004028  0.000145082  0.076502250
  length of vectors
    10.510679628 13.151925769 13.829275716     0.098246295  0.078139364  0.076502387

VASP's OUTCAR for polymorph S6, relaxed in r2SCAN+D3(BJ)
  FREE ENERGIE OF THE ION-ELECTRON SYSTEM (eV)
  ---------------------------------------------------
  free  energy   TOTEN  =      -803.23562285 eV
  energy  without entropy=     -803.23562285  energy(sigma->0) =     -803.23562285
 Edisp (eV)   -3.97492
  in kB      -1.25314    -1.37171    -1.13326     0.01362    -0.05354    -0.03599
  external pressure =       -1.25 kB  Pullay stress =        0.00 kB
 VOLUME and BASIS-vectors are now :
 -----------------------------------------------------------------------------
  energy-cutoff  :      600.00
  volume of cell :     1845.67
      direct lattice vectors                 reciprocal lattice vectors
    10.569458250 -0.004423432  0.001704417     0.094614345  0.006977166  0.004984925
    -0.975196121 13.230282087 -0.008492247     0.000025981  0.075608630  0.035109866
    -0.243510278 -6.130886776 13.202963202    -0.000012197  0.000047731  0.075762513
  length of vectors
    10.569459313 13.266176679 14.559028375     0.095002129  0.083362871  0.075762529

VASP's OUTCAR for polymorph S6, relaxed in r2SCAN+D4
  FREE ENERGIE OF THE ION-ELECTRON SYSTEM (eV)
  ---------------------------------------------------
  free  energy   TOTEN  =      -802.34793586 eV
  energy  without entropy=     -802.34793586  energy(sigma->0) =     -802.34793586
  Edisp (eV):   -3.02881
  in kB      -1.25817    -1.22157    -1.25913     0.03431     0.00602     0.00177
  external pressure =       -1.25 kB  Pullay stress =        0.00 kB
 VOLUME and BASIS-vectors are now :
 -----------------------------------------------------------------------------
  energy-cutoff  :      600.00
  volume of cell :     1892.45
      direct lattice vectors                 reciprocal lattice vectors
    10.606848246 -0.000376262 -0.004523088     0.094281089  0.006863856  0.005001003
    -0.973584335 13.390650264 -0.024176505     0.000017521  0.074743204  0.034870556
    -0.254429604 -6.221520937 13.335631128     0.000032009  0.000137832  0.075051991
  length of vectors
    10.606849217 13.426018228 14.717714319     0.094662803  0.082477285  0.075052124

VASP's OUTCAR for polymorph S6, relaxed in r2SCAN+rVV10
  FREE ENERGIE OF THE ION-ELECTRON SYSTEM (eV)
  ---------------------------------------------------
  free  energy   TOTEN  =      -784.68743635 eV
  energy  without entropy=     -784.68743635  energy(sigma->0) =     -784.68743635
  in kB      -1.51958    -1.58213    -1.52070     0.08850     0.00293    -0.00244
  external pressure =       -1.54 kB  Pullay stress =        0.00 kB
 VOLUME and BASIS-vectors are now :
 -----------------------------------------------------------------------------
  energy-cutoff  :      600.00
  volume of cell :     1792.85
      direct lattice vectors                 reciprocal lattice vectors
    10.515252835  0.003221390  0.005250005     0.095095238  0.007026219  0.005122300
    -0.968732645 13.099942112  0.015384147    -0.000041172  0.076291303  0.035650864
    -0.251530232 -6.078553111 13.007549493    -0.000038333 -0.000093066  0.076834199
  length of vectors
    10.515254639 13.135720876 14.359958886     0.095491937  0.084210147  0.076834265

VASP's OUTCAR for polymorph S680, relaxed in r2SCAN+D3(BJ)
  FREE ENERGIE OF THE ION-ELECTRON SYSTEM (eV)
  ---------------------------------------------------
  free  energy   TOTEN  =      -802.36265928 eV
  energy  without entropy=     -802.36265928  energy(sigma->0) =     -802.36265928
 Edisp (eV)   -3.68708
  in kB      -1.21135    -1.21522    -1.16212     0.01550    -0.01122    -0.00450
  external pressure =       -1.20 kB  Pullay stress =        0.00 kB
 VOLUME and BASIS-vectors are now :
 -----------------------------------------------------------------------------
  energy-cutoff  :      600.00
  volume of cell :     1985.59
      direct lattice vectors                 reciprocal lattice vectors
     9.554003086  0.004927974 -0.005630734     0.104671204  0.015526526  0.018739800
    -1.824372090 12.281319396  0.014567766    -0.000037131  0.081409180  0.008245697
    -2.774995627 -1.715121654 16.920778773     0.000034863 -0.000064922  0.059098072
  length of vectors
     9.554006017 12.416092455 17.232382229     0.107463082  0.081825714  0.059098118

VASP's OUTCAR for polymorph S680, relaxed in r2SCAN+D4
  FREE ENERGIE OF THE ION-ELECTRON SYSTEM (eV)
  ---------------------------------------------------
  free  energy   TOTEN  =      -801.53408248 eV
  energy  without entropy=     -801.53408248  energy(sigma->0) =     -801.53408248
  Edisp (eV):   -2.78653
  in kB      -1.15833    -1.18165    -1.13721     0.01772    -0.00845    -0.00689
  external pressure =       -1.16 kB  Pullay stress =        0.00 kB
 VOLUME and BASIS-vectors are now :
 -----------------------------------------------------------------------------
  energy-cutoff  :      600.00
  volume of cell :     2031.98
      direct lattice vectors                 reciprocal lattice vectors
     9.648321023  0.005751062 -0.014538794     0.103664027  0.015401279  0.018734773
    -1.841386814 12.376663168  0.014365353    -0.000035775  0.080782366  0.008213417
    -2.818243305 -1.731465537 17.017405907     0.000088595 -0.000055035  0.058772436
  length of vectors
     9.648333691 12.512901460 17.335875289     0.106463240  0.081198843  0.058772528

VASP's OUTCAR for polymorph S680, relaxed in r2SCAN+rVV10
  FREE ENERGIE OF THE ION-ELECTRON SYSTEM (eV)
  ---------------------------------------------------
  free  energy   TOTEN  =      -783.68643311 eV
  energy  without entropy=     -783.68643311  energy(sigma->0) =     -783.68643311
  in kB      -1.34921    -1.32233    -1.31052     0.03173    -0.00253     0.01340
  external pressure =       -1.33 kB  Pullay stress =        0.00 kB
 VOLUME and BASIS-vectors are now :
 -----------------------------------------------------------------------------
  energy-cutoff  :      600.00
  volume of cell :     1914.76
      direct lattice vectors                 reciprocal lattice vectors
     9.432111492  0.008015877  0.010733560     0.105985652  0.015885977  0.019021789
    -1.817661397 12.124576933  0.001854425    -0.000079700  0.082463864  0.008451513
    -2.746436199 -1.718028831 16.737405930    -0.000067959 -0.000019324  0.059733280
  length of vectors
     9.432121006 12.260067790 17.048028981     0.108844620  0.082895858  0.059733322

VASP's OUTCAR for Xe, relaxed in r2SCAN+D3(BJ)
  FREE ENERGIE OF THE ION-ELECTRON SYSTEM (eV)
  ---------------------------------------------------
  free  energy   TOTEN  =       -23.94320589 eV
  energy  without entropy=      -23.94320589  energy(sigma->0) =      -23.94320589
 Edisp (eV)   -0.08506
  in kB      -0.12531    -0.12531    -0.12531    -0.00000    -0.00000     0.00000
  external pressure =       -0.13 kB  Pullay stress =        0.00 kB
 VOLUME and BASIS-vectors are now :
 -----------------------------------------------------------------------------
  energy-cutoff  :      600.00
  volume of cell :       61.34
      direct lattice vectors                 reciprocal lattice vectors
     0.000000000  3.130199714  3.130199714    -0.159734217  0.159734217  0.159734217
     3.130199714 -0.000000000  3.130199714     0.159734217 -0.159734217  0.159734217
     3.130199714  3.130199714 -0.000000000     0.159734217  0.159734217 -0.159734217
  length of vectors
     4.426770888  4.426770888  4.426770888     0.276667779  0.276667779  0.276667779

VASP's OUTCAR for Xe, relaxed in r2SCAN+D4
  FREE ENERGIE OF THE ION-ELECTRON SYSTEM (eV)
  ---------------------------------------------------
  free  energy   TOTEN  =       -23.92779488 eV
  energy  without entropy=      -23.92779488  energy(sigma->0) =      -23.92779488
  Edisp (eV):   -0.06844
  in kB      -0.08468    -0.08468    -0.08468     0.00000    -0.00000    -0.00000
  external pressure =       -0.08 kB  Pullay stress =        0.00 kB
 VOLUME and BASIS-vectors are now :
 -----------------------------------------------------------------------------
  energy-cutoff  :      600.00
  volume of cell :       62.32
      direct lattice vectors                 reciprocal lattice vectors
     0.000000000  3.146809140  3.146809140    -0.158891111  0.158891111  0.158891111
     3.146809140 -0.000000000  3.146809140     0.158891111 -0.158891111  0.158891111
     3.146809140  3.146809140 -0.000000000     0.158891111  0.158891111 -0.158891111
  length of vectors
     4.450260164  4.450260164  4.450260164     0.275207477  0.275207477  0.275207477

VASP's OUTCAR for Xe, relaxed in r2SCAN+rVV10
  FREE ENERGIE OF THE ION-ELECTRON SYSTEM (eV)
  ---------------------------------------------------
  free  energy   TOTEN  =       -23.42334186 eV
  energy  without entropy=      -23.42334186  energy(sigma->0) =      -23.42334186
  in kB      -0.16339    -0.16339    -0.16339     0.00000    -0.00000     0.00000
  external pressure =       -0.16 kB  Pullay stress =        0.00 kB
 VOLUME and BASIS-vectors are now :
 -----------------------------------------------------------------------------
  energy-cutoff  :      600.00
  volume of cell :       57.61
      direct lattice vectors                 reciprocal lattice vectors
    -0.000000000  3.065376529  3.065376529    -0.163112099  0.163112099  0.163112099
     3.065376529  0.000000000  3.065376529     0.163112099 -0.163112099  0.163112099
     3.065376529  3.065376529  0.000000000     0.163112099  0.163112099 -0.163112099
  length of vectors
     4.335097060  4.335097060  4.335097060     0.282518443  0.282518443  0.282518443

VASP's OUTCAR for ZrCl4, relaxed in r2SCAN+D3(BJ)
  FREE ENERGIE OF THE ION-ELECTRON SYSTEM (eV)
  ---------------------------------------------------
  free  energy   TOTEN  =      -119.38371469 eV
  energy  without entropy=     -119.38371469  energy(sigma->0) =     -119.38371469
 Edisp (eV)   -1.00565
  in kB      -1.44610    -1.43086    -1.46137     0.00000     0.00000    -0.00163
  external pressure =       -1.45 kB  Pullay stress =        0.00 kB
 VOLUME and BASIS-vectors are now :
 -----------------------------------------------------------------------------
  energy-cutoff  :      600.00
  volume of cell :      275.73
      direct lattice vectors                 reciprocal lattice vectors
    -2.039155931  0.000000000  5.888811858    -0.000153474  0.000000000  0.169760398
     6.340376008  0.000000000  0.005732106     0.157669993  0.000000000  0.054597381
     0.000000000  7.382472912  0.000000000     0.000000000  0.135455966  0.000000000
  length of vectors
     6.231874678  6.340378599  7.382472912     0.169760467  0.166855329  0.135455966

VASP's OUTCAR for ZrCl4, relaxed in r2SCAN+D4
  FREE ENERGIE OF THE ION-ELECTRON SYSTEM (eV)
  ---------------------------------------------------
  free  energy   TOTEN  =      -119.16925450 eV
  energy  without entropy=     -119.16925450  energy(sigma->0) =     -119.16925450
  Edisp (eV):   -0.78281
  in kB      -1.33806    -1.30096    -1.19859     0.00000     0.00000    -0.04895
  external pressure =       -1.28 kB  Pullay stress =        0.00 kB
 VOLUME and BASIS-vectors are now :
 -----------------------------------------------------------------------------
  energy-cutoff  :      600.00
  volume of cell :      282.55
      direct lattice vectors                 reciprocal lattice vectors
    -2.041086992  0.000000000  5.935500844    -0.000291020  0.000000000  0.168377704
     6.361562023  0.000000000  0.010995173     0.157100725  0.000000000  0.054023452
     0.000000000  7.478574024  0.000000000     0.000000000  0.133715331  0.000000000
  length of vectors
     6.276639736  6.361571524  7.478574024     0.168377955  0.166129982  0.133715331

VASP's OUTCAR for ZrCl4, relaxed in r2SCAN+rVV10
  FREE ENERGIE OF THE ION-ELECTRON SYSTEM (eV)
  ---------------------------------------------------
  free  energy   TOTEN  =      -116.05352535 eV
  energy  without entropy=     -116.05352535  energy(sigma->0) =     -116.05352535
  in kB      -1.66719    -1.63369    -1.61736     0.00000     0.00000     0.02732
  external pressure =       -1.64 kB  Pullay stress =        0.00 kB
 VOLUME and BASIS-vectors are now :
 -----------------------------------------------------------------------------
  energy-cutoff  :      600.00
  volume of cell :      271.73
      direct lattice vectors                 reciprocal lattice vectors
    -2.040430120 -0.000000000  5.868277514    -0.000211594 -0.000000000  0.170334183
     6.305159704  0.000000000  0.007832461     0.158531790  0.000000000  0.055122315
    -0.000000000  7.340897607  0.000000000    -0.000000000  0.136223123  0.000000000
  length of vectors
     6.212892729  6.305164569  7.340897607     0.170334315  0.167841586  0.136223123

VASP's OUTCAR for ZrNCl, relaxed in r2SCAN+D3(BJ)
  FREE ENERGIE OF THE ION-ELECTRON SYSTEM (eV)
  ---------------------------------------------------
  free  energy   TOTEN  =       -93.14430634 eV
  energy  without entropy=      -93.14430634  energy(sigma->0) =      -93.14430634
 Edisp (eV)   -0.81920
  in kB      -4.28048    -4.28048    -4.35848    -0.00000     0.00000    -0.00000
  external pressure =       -4.31 kB  Pullay stress =        0.00 kB
 VOLUME and BASIS-vectors are now :
 -----------------------------------------------------------------------------
  energy-cutoff  :      600.00
  volume of cell :      103.57
      direct lattice vectors                 reciprocal lattice vectors
    -1.801723644  3.120676893 -0.000000000    -0.277512038  0.160221650  0.036193335
     1.801723644  3.120676893 -0.000000000     0.277512038  0.160221650 -0.072386671
    -1.801723644 -1.040225631 -9.209798727     0.000000000 -0.000000000 -0.108580006
  length of vectors
     3.603447288  3.603447288  9.441857341     0.322480799  0.328517485  0.108580006

VASP's OUTCAR for ZrNCl, relaxed in r2SCAN+D4
  FREE ENERGIE OF THE ION-ELECTRON SYSTEM (eV)
  ---------------------------------------------------
  free  energy   TOTEN  =       -92.85858228 eV
  energy  without entropy=      -92.85858228  energy(sigma->0) =      -92.85858228
  Edisp (eV):   -0.52454
  in kB      -4.47275    -4.47275    -4.43375     0.00000     0.00000    -0.00000
  external pressure =       -4.46 kB  Pullay stress =        0.00 kB
 VOLUME and BASIS-vectors are now :
 -----------------------------------------------------------------------------
  energy-cutoff  :      600.00
  volume of cell :      105.12
      direct lattice vectors                 reciprocal lattice vectors
    -1.803703461  3.124106037 -0.000000000    -0.277207429  0.160045784  0.035736246
     1.803703461  3.124106037 -0.000000000     0.277207429  0.160045784 -0.071472492
    -1.803703461 -1.041368679 -9.327597911     0.000000000 -0.000000000 -0.107208738
  length of vectors
     3.607406922  3.607406922  9.557294475     0.322080256  0.327973976  0.107208738

VASP's OUTCAR for ZrNCl, relaxed in r2SCAN+rVV10
  FREE ENERGIE OF THE ION-ELECTRON SYSTEM (eV)
  ---------------------------------------------------
  free  energy   TOTEN  =       -91.23473938 eV
  energy  without entropy=      -91.23473938  energy(sigma->0) =      -91.23473938
  in kB      -3.55208    -3.55208    -4.26039    -0.00000    -0.00000    -0.00000
  external pressure =       -3.79 kB  Pullay stress =        0.00 kB
 VOLUME and BASIS-vectors are now :
 -----------------------------------------------------------------------------
  energy-cutoff  :      600.00
  volume of cell :      103.82
      direct lattice vectors                 reciprocal lattice vectors
    -3.604492857 -0.000000000  0.000000000    -0.277431539 -0.160175174  0.072254334
     1.802246428 -3.121582382 -0.000000000     0.000000000 -0.320350347  0.036127167
     1.802246428  1.040527461  9.226666785     0.000000000 -0.000000000  0.108381502
  length of vectors
     3.604492857  3.604492857  9.458444351     0.328397676  0.322381012  0.108381502

VASP's OUTCAR for ZrSe2Cl2, relaxed in r2SCAN+D3(BJ)
  FREE ENERGIE OF THE ION-ELECTRON SYSTEM (eV)
  ---------------------------------------------------
  free  energy   TOTEN  =      -147.34930689 eV
  energy  without entropy=     -147.34930689  energy(sigma->0) =     -147.34930689
 Edisp (eV)   -1.38535
  in kB      -1.00304    -0.94248    -1.29329     0.06585     0.03446    -0.30188
  external pressure =       -1.08 kB  Pullay stress =        0.00 kB
 VOLUME and BASIS-vectors are now :
 -----------------------------------------------------------------------------
  energy-cutoff  :      600.00
  volume of cell :      254.68
      direct lattice vectors                 reciprocal lattice vectors
     6.481595254  0.000353923 -0.015115801     0.154472878  0.081447662  0.083323237
    -3.226656807  6.100252520  0.018958200     0.000083468  0.163848638  0.039626977
    -2.655019357 -1.557206961  6.444292884     0.000362088 -0.000290975  0.155254930
  length of vectors
     6.481612890  6.901069074  7.141633712     0.193489931  0.168572478  0.155255625

VASP's OUTCAR for ZrSe2Cl2, relaxed in r2SCAN+D4
  FREE ENERGIE OF THE ION-ELECTRON SYSTEM (eV)
  ---------------------------------------------------
  free  energy   TOTEN  =      -146.92450178 eV
  energy  without entropy=     -146.92450178  energy(sigma->0) =     -146.92450178
  Edisp (eV):   -0.93727
  in kB      -1.88212    -1.86010    -1.53393     0.04692    -0.01572     0.05590
  external pressure =       -1.76 kB  Pullay stress =        0.00 kB
 VOLUME and BASIS-vectors are now :
 -----------------------------------------------------------------------------
  energy-cutoff  :      600.00
  volume of cell :      259.65
      direct lattice vectors                 reciprocal lattice vectors
     6.503043602 -0.001757964 -0.021638098     0.154069962  0.081225739  0.082303342
    -3.239324645  6.117235762  0.026798753     0.000173864  0.163393840  0.038977901
    -2.669730521 -1.555594811  6.532901364     0.000509593 -0.000401228  0.153184056
  length of vectors
     6.503079838  6.922031183  7.226765287     0.192637001  0.167978731  0.153185429

VASP's OUTCAR for ZrSe2Cl2, relaxed in r2SCAN+rVV10
  FREE ENERGIE OF THE ION-ELECTRON SYSTEM (eV)
  ---------------------------------------------------
  free  energy   TOTEN  =      -144.03750919 eV
  energy  without entropy=     -144.03750919  energy(sigma->0) =     -144.03750919
  in kB      -1.78118    -1.52029    -1.53019     0.10593    -0.03445    -0.02185
  external pressure =       -1.61 kB  Pullay stress =        0.00 kB
 VOLUME and BASIS-vectors are now :
 -----------------------------------------------------------------------------
  energy-cutoff  :      600.00
  volume of cell :      255.26
      direct lattice vectors                 reciprocal lattice vectors
     6.482739308  0.001361939 -0.019558119     0.154487840  0.081527423  0.082596414
    -3.228834899  6.105958204  0.012260742     0.000086157  0.163739780  0.039959628
    -2.620583935 -1.573946352  6.455100399     0.000467915 -0.000063988  0.155090616
  length of vectors
     6.482768954  6.907115948  7.142344744     0.193223656  0.168545231  0.155091335

VASP's OUTCAR for N, relaxed in r2SCAN+D3(BJ)
  FREE ENERGIE OF THE ION-ELECTRON SYSTEM (eV)
  ---------------------------------------------------
  free  energy   TOTEN  =       -73.94634871 eV
  energy  without entropy=      -73.94634871  energy(sigma->0) =      -73.94634871
 Edisp (eV)   -0.24913
  in kB      -2.18721    -2.18721    -2.18721     0.00000    -0.00000    -0.00000
  external pressure =       -2.19 kB  Pullay stress =        0.00 kB
 VOLUME and BASIS-vectors are now :
 -----------------------------------------------------------------------------
  energy-cutoff  :      600.00
  volume of cell :      171.36
      direct lattice vectors                 reciprocal lattice vectors
     5.554341301 -0.000000000  0.000000000     0.180039350  0.000000000  0.000000000
     0.000000000  5.554341301  0.000000000     0.000000000  0.180039350 -0.000000000
     0.000000000  0.000000000  5.554341301    -0.000000000  0.000000000  0.180039350
  length of vectors
     5.554341301  5.554341301  5.554341301     0.180039350  0.180039350  0.180039350

VASP's OUTCAR for N, relaxed in r2SCAN+D4
  FREE ENERGIE OF THE ION-ELECTRON SYSTEM (eV)
  ---------------------------------------------------
  free  energy   TOTEN  =       -73.90140941 eV
  energy  without entropy=      -73.90140941  energy(sigma->0) =      -73.90140941
  Edisp (eV):   -0.19946
  in kB      -2.04707    -2.04707    -2.04707     0.00000    -0.00000    -0.00000
  external pressure =       -2.05 kB  Pullay stress =        0.00 kB
 VOLUME and BASIS-vectors are now :
 -----------------------------------------------------------------------------
  energy-cutoff  :      600.00
  volume of cell :      174.54
      direct lattice vectors                 reciprocal lattice vectors
     5.588530473 -0.000000000  0.000000000     0.178937917  0.000000000  0.000000000
     0.000000000  5.588530473  0.000000000     0.000000000  0.178937917 -0.000000000
     0.000000000  0.000000000  5.588530473    -0.000000000  0.000000000  0.178937917
  length of vectors
     5.588530473  5.588530473  5.588530473     0.178937917  0.178937917  0.178937917

VASP's OUTCAR for N, relaxed in r2SCAN+rVV10
  FREE ENERGIE OF THE ION-ELECTRON SYSTEM (eV)
  ---------------------------------------------------
  free  energy   TOTEN  =       -72.20104459 eV
  energy  without entropy=      -72.20104459  energy(sigma->0) =      -72.20104459
  in kB      -2.66320    -2.66320    -2.66320     0.00000    -0.00000    -0.00000
  external pressure =       -2.66 kB  Pullay stress =        0.00 kB
 VOLUME and BASIS-vectors are now :
 -----------------------------------------------------------------------------
  energy-cutoff  :      600.00
  volume of cell :      164.43
      direct lattice vectors                 reciprocal lattice vectors
     5.478514497  0.000000000  0.000000000     0.182531232  0.000000000  0.000000000
     0.000000000  5.478514497  0.000000000     0.000000000  0.182531232  0.000000000
     0.000000000  0.000000000  5.478514497     0.000000000  0.000000000  0.182531232
  length of vectors
     5.478514497  5.478514497  5.478514497     0.182531232  0.182531232  0.182531232

VASP's OUTCAR for ZrSe3, relaxed in r2SCAN+D3(BJ)
  FREE ENERGIE OF THE ION-ELECTRON SYSTEM (eV)
  ---------------------------------------------------
  free  energy   TOTEN  =      -146.35668142 eV
  energy  without entropy=     -146.35668142  energy(sigma->0) =     -146.35668142
 Edisp (eV)   -1.51181
  in kB       0.95762    -2.78690    -3.10833     0.00000     0.00000     0.08119
  external pressure =       -1.65 kB  Pullay stress =        0.00 kB
 VOLUME and BASIS-vectors are now :
 -----------------------------------------------------------------------------
  energy-cutoff  :      600.00
  volume of cell :      191.48
      direct lattice vectors                 reciprocal lattice vectors
    -0.000000000 -3.762992132  0.000000000    -0.000000000 -0.265745972  0.000000000
    -5.418596737  0.000000000 -0.004726340    -0.184528409  0.000000000 -0.024324015
     1.237715013 -0.000000000 -9.389633203     0.000092884 -0.000000000 -0.106488189
  length of vectors
     3.762992132  5.418598799  9.470857941     0.265745972  0.186124667  0.106488230

VASP's OUTCAR for ZrSe3, relaxed in r2SCAN+D4
  FREE ENERGIE OF THE ION-ELECTRON SYSTEM (eV)
  ---------------------------------------------------
  free  energy   TOTEN  =      -145.82804582 eV
  energy  without entropy=     -145.82804582  energy(sigma->0) =     -145.82804582
  Edisp (eV):   -0.96104
  in kB       0.58794    -2.57792    -2.91387     0.00000     0.00000     0.05668
  external pressure =       -1.63 kB  Pullay stress =        0.00 kB
 VOLUME and BASIS-vectors are now :
 -----------------------------------------------------------------------------
  energy-cutoff  :      600.00
  volume of cell :      194.61
      direct lattice vectors                 reciprocal lattice vectors
     0.000000000 -3.771140254  0.000000000     0.000000000 -0.265171787  0.000000000
    -5.442445441 -0.000000000 -0.002815213    -0.183728316 -0.000000000 -0.024390359
     1.258689638  0.000000000 -9.481489351     0.000054552  0.000000000 -0.105461421
  length of vectors
     3.771140254  5.442446169  9.564671448     0.265171787  0.185340184  0.105461435

VASP's OUTCAR for ZrSe3, relaxed in r2SCAN+rVV10
  FREE ENERGIE OF THE ION-ELECTRON SYSTEM (eV)
  ---------------------------------------------------
  free  energy   TOTEN  =      -143.59256289 eV
  energy  without entropy=     -143.59256289  energy(sigma->0) =     -143.59256289
  in kB       0.87551    -2.71674    -3.07346     0.00000     0.00000     0.07770
  external pressure =       -1.64 kB  Pullay stress =        0.00 kB
 VOLUME and BASIS-vectors are now :
 -----------------------------------------------------------------------------
  energy-cutoff  :      600.00
  volume of cell :      192.92
      direct lattice vectors                 reciprocal lattice vectors
    -0.000000000 -3.769212613 -0.000000000    -0.000000000 -0.265307400  0.000000000
    -5.434373680  0.000000000 -0.006227944    -0.183985723  0.000000000 -0.024539045
     1.256002265 -0.000000000 -9.417093655     0.000121678  0.000000000 -0.106173646
  length of vectors
     3.769212613  5.434377249  9.500483914     0.265307400  0.185614954  0.106173716

VASP's OUTCAR for N2 gas, relaxed in r2SCAN+D3(BJ)
  FREE ENERGIE OF THE ION-ELECTRON SYSTEM (eV)
  ---------------------------------------------------
  free  energy   TOTEN  =       -18.40192709 eV
  energy  without entropy=      -18.40192709  energy(sigma->0) =      -18.40192709
 Edisp (eV)   -0.00288
  in kB      -0.05950    -0.05936    -0.06456    -0.00127    -0.00200    -0.00215
  external pressure =       -0.06 kB  Pullay stress =        0.00 kB
 VOLUME and BASIS-vectors are now :
 -----------------------------------------------------------------------------
  energy-cutoff  :      600.00
  volume of cell :     1698.20
      direct lattice vectors                 reciprocal lattice vectors
    11.613060000 -0.000000000 -0.000000000     0.086109949 -0.000000000 -0.000000000
     0.000000000 11.961520000  0.000000000     0.000000000  0.083601415 -0.000000000
     0.000000000  0.000000000 12.225180000     0.000000000 -0.000000000  0.081798387
  length of vectors
    11.613060000 11.961520000 12.225180000     0.086109949  0.083601415  0.081798387

VASP's OUTCAR for N2 gas, relaxed in r2SCAN+D4
  FREE ENERGIE OF THE ION-ELECTRON SYSTEM (eV)
  ---------------------------------------------------
  free  energy   TOTEN  =       -18.40133878 eV
  energy  without entropy=      -18.40133878  energy(sigma->0) =      -18.40133878
  Edisp (eV):   -0.00229
  in kB      -0.05949    -0.05935    -0.06455    -0.00126    -0.00199    -0.00214
  external pressure =       -0.06 kB  Pullay stress =        0.00 kB
 VOLUME and BASIS-vectors are now :
 -----------------------------------------------------------------------------
  energy-cutoff  :      600.00
  volume of cell :     1698.20
      direct lattice vectors                 reciprocal lattice vectors
    11.613060000 -0.000000000 -0.000000000     0.086109949 -0.000000000 -0.000000000
     0.000000000 11.961520000  0.000000000     0.000000000  0.083601415 -0.000000000
     0.000000000  0.000000000 12.225180000     0.000000000 -0.000000000  0.081798387
  length of vectors
    11.613060000 11.961520000 12.225180000     0.086109949  0.083601415  0.081798387

VASP's OUTCAR for N2 gas, relaxed in r2SCAN+rVV10
  FREE ENERGIE OF THE ION-ELECTRON SYSTEM (eV)
  ---------------------------------------------------
  free  energy   TOTEN  =       -17.95789464 eV
  energy  without entropy=      -17.95789464  energy(sigma->0) =      -17.95789464
  in kB      -0.06270    -0.06341    -0.06802    -0.00662    -0.00754    -0.00724
  external pressure =       -0.06 kB  Pullay stress =        0.00 kB
 VOLUME and BASIS-vectors are now :
 -----------------------------------------------------------------------------
  energy-cutoff  :      600.00
  volume of cell :     1698.20
      direct lattice vectors                 reciprocal lattice vectors
    11.613060000 -0.000000000 -0.000000000     0.086109949 -0.000000000 -0.000000000
     0.000000000 11.961520000  0.000000000     0.000000000  0.083601415 -0.000000000
     0.000000000  0.000000000 12.225180000     0.000000000 -0.000000000  0.081798387
  length of vectors
    11.613060000 11.961520000 12.225180000     0.086109949  0.083601415  0.081798387

VASP's OUTCAR for Xe gas, relaxed in r2SCAN+D3(BJ)
  FREE ENERGIE OF THE ION-ELECTRON SYSTEM (eV)
  ---------------------------------------------------
  free  energy   TOTEN  =       -23.80493258 eV
  energy  without entropy=      -23.80493258  energy(sigma->0) =      -23.80493258
 Edisp (eV)   -0.00039
  in kB      -0.00470    -0.00489    -0.00493    -0.00000     0.00000     0.00000
  external pressure =       -0.00 kB  Pullay stress =        0.00 kB
 VOLUME and BASIS-vectors are now :
 -----------------------------------------------------------------------------
  energy-cutoff  :      600.00
  volume of cell :     1441.88
      direct lattice vectors                 reciprocal lattice vectors
    11.000000000  0.000000000  0.000000000     0.090909091  0.000000000  0.000000000
     0.000000000 11.300000000  0.000000000     0.000000000  0.088495575  0.000000000
     0.000000000  0.000000000 11.600000000     0.000000000  0.000000000  0.086206897
  length of vectors
    11.000000000 11.300000000 11.600000000     0.090909091  0.088495575  0.086206897

VASP's OUTCAR for Xe gas, relaxed in r2SCAN+D4
  FREE ENERGIE OF THE ION-ELECTRON SYSTEM (eV)
  ---------------------------------------------------
  free  energy   TOTEN  =       -23.80491624 eV
  energy  without entropy=      -23.80491624  energy(sigma->0) =      -23.80491624
  Edisp (eV):   -0.00037
  in kB      -0.00465    -0.00484    -0.00489     0.00000     0.00000     0.00000
  external pressure =       -0.00 kB  Pullay stress =        0.00 kB
 VOLUME and BASIS-vectors are now :
 -----------------------------------------------------------------------------
  energy-cutoff  :      600.00
  volume of cell :     1441.88
      direct lattice vectors                 reciprocal lattice vectors
    11.000000000  0.000000000  0.000000000     0.090909091  0.000000000  0.000000000
     0.000000000 11.300000000  0.000000000     0.000000000  0.088495575  0.000000000
     0.000000000  0.000000000 11.600000000     0.000000000  0.000000000  0.086206897
  length of vectors
    11.000000000 11.300000000 11.600000000     0.090909091  0.088495575  0.086206897

VASP's OUTCAR for Xe gas, relaxed in r2SCAN+rVV10
  FREE ENERGIE OF THE ION-ELECTRON SYSTEM (eV)
  ---------------------------------------------------
  free  energy   TOTEN  =       -23.25471973 eV
  energy  without entropy=      -23.25471973  energy(sigma->0) =      -23.25471973
  in kB      -0.00454    -0.00475    -0.00482     0.00000     0.00000     0.00000
  external pressure =       -0.00 kB  Pullay stress =        0.00 kB
 VOLUME and BASIS-vectors are now :
 -----------------------------------------------------------------------------
  energy-cutoff  :      600.00
  volume of cell :     1441.88
      direct lattice vectors                 reciprocal lattice vectors
    11.000000000  0.000000000  0.000000000     0.090909091  0.000000000  0.000000000
     0.000000000 11.300000000  0.000000000     0.000000000  0.088495575  0.000000000
     0.000000000  0.000000000 11.600000000     0.000000000  0.000000000  0.086206897
  length of vectors
    11.000000000 11.300000000 11.600000000     0.090909091  0.088495575  0.086206897

VASP's OUTCAR for ZrSe2, relaxed in r2SCAN+D3(BJ)
  FREE ENERGIE OF THE ION-ELECTRON SYSTEM (eV)
  ---------------------------------------------------
  free  energy   TOTEN  =       -58.45329471 eV
  energy  without entropy=      -58.45329471  energy(sigma->0) =      -58.45329471
 Edisp (eV)   -0.54354
  in kB      -4.77215    -4.77215    -1.44300    -0.00000    -0.00000     0.00000
  external pressure =       -3.66 kB  Pullay stress =        0.00 kB
 VOLUME and BASIS-vectors are now :
 -----------------------------------------------------------------------------
  energy-cutoff  :      600.00
  volume of cell :       76.82
      direct lattice vectors                 reciprocal lattice vectors
     3.795346705 -0.000000000  0.000000000     0.263480540  0.152120561  0.000000000
    -1.897673352  3.286866663  0.000000000     0.000000000  0.304241122  0.000000000
     0.000000000  0.000000000  6.157791490     0.000000000  0.000000000  0.162395885
  length of vectors
     3.795346705  3.795346705  6.157791490     0.304241122  0.304241122  0.162395885

VASP's OUTCAR for ZrSe2, relaxed in r2SCAN+D4
  FREE ENERGIE OF THE ION-ELECTRON SYSTEM (eV)
  ---------------------------------------------------
  free  energy   TOTEN  =       -58.23372895 eV
  energy  without entropy=      -58.23372895  energy(sigma->0) =      -58.23372895
  Edisp (eV):   -0.31536
  in kB      -4.99329    -4.99329    -1.75090    -0.00000    -0.00000     0.00000
  external pressure =       -3.91 kB  Pullay stress =        0.00 kB
 VOLUME and BASIS-vectors are now :
 -----------------------------------------------------------------------------
  energy-cutoff  :      600.00
  volume of cell :       78.51
      direct lattice vectors                 reciprocal lattice vectors
     3.807132134 -0.000000000  0.000000000     0.262664905  0.151649654 -0.000000000
    -1.903566067  3.297073143  0.000000000     0.000000000  0.303299307 -0.000000000
     0.000000000  0.000000000  6.254229299    -0.000000000 -0.000000000  0.159891803
  length of vectors
     3.807132134  3.807132134  6.254229299     0.303299307  0.303299307  0.159891803

VASP's OUTCAR for ZrSe2, relaxed in r2SCAN+rVV10
  FREE ENERGIE OF THE ION-ELECTRON SYSTEM (eV)
  ---------------------------------------------------
  free  energy   TOTEN  =       -57.37668305 eV
  energy  without entropy=      -57.37668305  energy(sigma->0) =      -57.37668305
  in kB      -4.97970    -4.97970    -0.48197    -0.00000     0.00000     0.00000
  external pressure =       -3.48 kB  Pullay stress =        0.00 kB
 VOLUME and BASIS-vectors are now :
 -----------------------------------------------------------------------------
  energy-cutoff  :      600.00
  volume of cell :       77.21
      direct lattice vectors                 reciprocal lattice vectors
     3.802878707 -0.000000000  0.000000000     0.262958689  0.151819270 -0.000000000
    -1.901439353  3.293389568  0.000000000     0.000000000  0.303638540 -0.000000000
     0.000000000  0.000000000  6.164696970    -0.000000000 -0.000000000  0.162213975
  length of vectors
     3.802878707  3.802878707  6.164696970     0.303638540  0.303638540  0.162213975

VASP's OUTCAR for ZrCl4 gas, relaxed in r2SCAN+D3(BJ)
  FREE ENERGIE OF THE ION-ELECTRON SYSTEM (eV)
  ---------------------------------------------------
  free  energy   TOTEN  =       -58.59148215 eV
  energy  without entropy=      -58.59148215  energy(sigma->0) =      -58.59148215
 Edisp (eV)   -0.06459
  in kB      -0.06544    -0.06691    -0.06764    -0.00050     0.00018     0.00015
  external pressure =       -0.07 kB  Pullay stress =        0.00 kB
 VOLUME and BASIS-vectors are now :
 -----------------------------------------------------------------------------
  energy-cutoff  :      600.00
  volume of cell :     3229.71
      direct lattice vectors                 reciprocal lattice vectors
    14.324540000 -0.000000000  0.000000000     0.069810270 -0.000000000 -0.000000000
     0.000000000 14.664800000 -0.000000000     0.000000000  0.068190497  0.000000000
     0.000000000 -0.000000000 15.374720000     0.000000000  0.000000000  0.065041835
  length of vectors
    14.324540000 14.664800000 15.374720000     0.069810270  0.068190497  0.065041835

VASP's OUTCAR for ZrCl4 gas, relaxed in r2SCAN+D4
  FREE ENERGIE OF THE ION-ELECTRON SYSTEM (eV)
  ---------------------------------------------------
  free  energy   TOTEN  =       -58.58032555 eV
  energy  without entropy=      -58.58032555  energy(sigma->0) =      -58.58032555
  Edisp (eV):   -0.05344
  in kB      -0.06536    -0.06685    -0.06760    -0.00050     0.00018     0.00015
  external pressure =       -0.07 kB  Pullay stress =        0.00 kB
 VOLUME and BASIS-vectors are now :
 -----------------------------------------------------------------------------
  energy-cutoff  :      600.00
  volume of cell :     3229.71
      direct lattice vectors                 reciprocal lattice vectors
    14.324540000 -0.000000000  0.000000000     0.069810270 -0.000000000 -0.000000000
     0.000000000 14.664800000 -0.000000000     0.000000000  0.068190497  0.000000000
     0.000000000 -0.000000000 15.374720000     0.000000000  0.000000000  0.065041835
  length of vectors
    14.324540000 14.664800000 15.374720000     0.069810270  0.068190497  0.065041835

VASP's OUTCAR for ZrCl4 gas, relaxed in r2SCAN+rVV10
  FREE ENERGIE OF THE ION-ELECTRON SYSTEM (eV)
  ---------------------------------------------------
  free  energy   TOTEN  =       -56.87371914 eV
  energy  without entropy=      -56.87371914  energy(sigma->0) =      -56.87371914
  in kB      -0.08226    -0.08045    -0.08367    -0.00084     0.00017     0.00103
  external pressure =       -0.08 kB  Pullay stress =        0.00 kB
 VOLUME and BASIS-vectors are now :
 -----------------------------------------------------------------------------
  energy-cutoff  :      600.00
  volume of cell :     3229.71
      direct lattice vectors                 reciprocal lattice vectors
    14.324540000  0.000000000  0.000000000     0.069810270 -0.000000000 -0.000000000
     0.000000000 14.664800000 -0.000000000    -0.000000000  0.068190497  0.000000000
     0.000000000 -0.000000000 15.374720000    -0.000000000  0.000000000  0.065041835
  length of vectors
    14.324540000 14.664800000 15.374720000     0.069810270  0.068190497  0.065041835
